# Charges and bonding: MoXeO3, polymorph S63

Calculated with VASP (r²SCAN+rVV10, r²SCAN and HSE06).

The nominal charges in MoXeO3 are Mo +4, Xe +2 and O -2.

Charges and bonding of MoXeO3 in polymorph S63
Structure: S63 (P1), 40 atoms
Method: Bader basins of the density in r²SCAN with rVV10, by critic2

Bader charges (e) and basin volumes (Å³), as each element's mean (± is the change with lighter settings and to HSE06, and at least 0.01)
Mo: +2.77 ± 0.06, nominal charge +4, volume 9.6
Xe: +0.02 ± 0.01, nominal charge +2, volume 62.4, sites from 0.00 to +0.03
O: -0.93 ± 0.02, nominal charge -2, volume 16.4, sites from -1.12 to -0.71
Nominal charges are assumed with the formula, for every polymorph alike, and need not be this structure's oxidation states

Hirshfeld charges (e), as each element's mean
Mo +0.86, Xe +0.03, O -0.30

Least density on the line between neighbours (e/Å³), as a mean, with their mean distance and the ELF there
Mo–O: 1.37 at 1.82 Å, ELF 0.34
Xe–O: 0.04 at 3.51 Å, ELF 0.02
Xe–Xe: 0.03 at 4.28 Å, ELF 0.02

Range of the smooth density's electrostatic energy at the nuclei, among each element's sites (eV; not core levels: no exchange, correlation or one-centre terms)
Mo 0.01, Xe 0.04, O 0.27

Wall time and hardware
Rough PBE steps, only to start the orbitals (for the charges), in VASP at 600 eV, 40 atoms of S63 (P1), 4 k-points, 196 bands: 306 s on 16 CPU cores (Intel(R) Xeon(R) Processor)
r²SCAN+rVV10, self-consistent (for the charges), in VASP at 600 eV, 40 atoms of S63 (P1), 4 k-points, 196 bands: 386 s on 16 CPU cores (Intel(R) Xeon(R) Processor)
r²SCAN+rVV10, ELF of converged orbitals (for the charges), in VASP at 600 eV, 40 atoms of S63 (P1), 4 k-points, 196 bands: 12 s on 16 CPU cores (Intel(R) Xeon(R) Processor)
Rough PBE steps, only to start the orbitals (for the charges' error bars), in VASP at 500 eV, 40 atoms of S63 (P1), 2 k-points, 196 bands: 106 s on 16 CPU cores (Intel(R) Xeon(R) Processor)
r²SCAN, self-consistent (for the charges' error bars), in VASP at 500 eV, 40 atoms of S63 (P1), 2 k-points, 196 bands: 112 s on 16 CPU cores (Intel(R) Xeon(R) Processor)
HSE06, self-consistent from converged r²SCAN orbitals (for the charges' error bars), in VASP at 500 eV, 40 atoms of S63 (P1), 2 k-points, 184 bands: 698 s on 16 CPU cores (Intel(R) Xeon(R) Processor)
Bader basins in critic2, 40 atoms of S63 (P1), grid 80×160×256: 9.4 s with 16 CPU threads (Intel(R) Xeon(R) Processor)
Hirshfeld charges in critic2, 40 atoms of S63 (P1), grid 80×160×256: 16.0 s with 16 CPU threads (Intel(R) Xeon(R) Processor)
